# Optical properties: SiMo3H22, polymorph S3

The nominal charges in SiMo3H22 are Si +4, Mo +6 and H -1.

Optical properties of SiMo3H22 in polymorph S3
Structure: S3 (P1), 52 atoms
Method: independent electrons in r²SCAN+rVV10, with an assumed damping of 0.1 eV
Left out: excitons, local fields (not in the ±; a field response has them), transitions that need a phonon, spin–orbit coupling in the spectrum, bands over 24 eV up, off-diagonal parts between bands


VASP, squared plasma energy along x, y, z (eV²; no gap; filling smeared by 0.2 eV; no spin)
12×7×2: 3.606, 2.509, 0.000
13×8×2: 3.571, 2.048, 0.000
14×8×2: 3.288, 2.244, 0.000
mean: 3.488, 2.267, -0.000
used in its place: principal plasma energies from a separate interpolation of the bands in BoltzTraP2 (their errors aren't in the ± below), along their own axes: under 0.01 eV along (0.00, 0.00, 1.00), 1.324 eV along (0.00, 1.00, 0.00) and 1.603 eV along (1.00, 0.00, 0.00)
no free electrons' plasma edge (ε₁ is already positive at 0.1 eV) along: z

First and highest prominent peaks of the mean ε₂ between bands from 0.3 to 10 eV
0.96 eV: 9.37

Highest prominent peak of the loss function below 24 eV
20.5 eV: 1.61

Colour of reflected daylight (CIELAB)
L* 53, a* 3, b* -3

Values (of the mean spectrum of three close k-meshes; ± is their scatter, and at least the last digit; the count along a₃ wasn't varied)
Plasma energy of the free electrons, as a root mean square (eV): 1.20
Least principal plasma energy (eV): 0.00
Greatest principal plasma energy (eV): 1.60
Plasma edge along x, where ε₁ first rises through zero (eV): 0.59 ± 0.02
Plasma edge along y, where ε₁ first rises through zero (eV): 0.45 ± 0.02
Reflectance at 193 nm (%): 11.0 ± 0.1
Reflectance at 450 nm (%): 23.5 ± 0.1
Reflectance at 589 nm (%): 21.1 ± 0.2
Reflectance at 1550 nm (%): 35.8 ± 0.4



Wall time and hardware
Rough PBE steps, only to start the orbitals (for the spectrum), in VASP at 600 eV, 52 atoms of S3 (P1), 39 k-points, 116 bands: 549 s on 16 CPU cores (Intel(R) Xeon(R) Processor)
r²SCAN+rVV10, self-consistent (for the spectrum), in VASP at 600 eV, 52 atoms of S3 (P1), 39 k-points, 116 bands: 2136 s on 16 CPU cores (Intel(R) Xeon(R) Processor)
r²SCAN+rVV10, dielectric function at the held density (for the spectrum), in VASP at 600 eV, 52 atoms of S3 (P1), 86 k-points, 240 bands: 1474 s on 16 CPU cores (Intel(R) Xeon(R) Processor)
r²SCAN+rVV10, dielectric function at the held density (for the spectrum), in VASP at 600 eV, 52 atoms of S3 (P1), 106 k-points, 240 bands: 1887 s on 16 CPU cores (Intel(R) Xeon(R) Processor)
r²SCAN+rVV10, dielectric function at the held density (for the spectrum), in VASP at 600 eV, 52 atoms of S3 (P1), 116 k-points, 240 bands: 2009 s on 16 CPU cores (Intel(R) Xeon(R) Processor)

Further known sources of error: the limited number of empty bands.
